# A search for the whole electrode reaction for F3-1: MnVFeCl8

Its self-consistent runs, the preliminary ones and those for corrections included. Energies and band edges depend on the program, functional, cutoff and k-points
| Program | Functional | Cutoff (eV) | Cell | Å³/atom | k-points | Energy (eV) | Pressure (GPa) | Largest force (eV/Å) |
| --- | --- | --- | --- | --- | --- | --- | --- | --- |
| VASP | r2scan+rvv10 (spin) | 500 | Fe2Cl6 | 23.639 | 5 | −72.81501 |  | 1.9935 |
| VASP | r2scan+rvv10 (spin) | 600 | Fe2Cl6 | 23.053 | 5 | −74.01605 | −0.038 | 0.0074 |
| VASP | r2scan+rvv10 (spin) | 600 | Fe2Cl6 | 22.939 | 6 | −74.01601 | −0.054 | 0.0102 |
| VASP | r2scan+rvv10 | 500 | Fe2Cl6 | 22.939 | 5 | −70.11770 |  | 1.3716 |
| VASP | r2scan+rvv10 (spin) | 500 | Fe2Cl6 | 22.939 | 5 | −73.87431 |  | 0.0053 |
| VASP | r2scan+rvv10 (spin) | 500 | Fe2Cl6 | 22.939 | 5 | −73.87351 |  | 0.0837 |
| VASP | r2scan+rvv10 (spin) | 500 | Fe4Cl12 | 22.939 | 4 | −147.77369 |  | 0.0050 |
| VASP | r2scan+rvv10 (spin) | 500 | Fe2Cl6 | 22.939 | 8 | −73.87409 |  | 0.0057 |
| VASP | r2scan+rvv10 (spin) | 500 | Fe4Cl12 | 22.939 | 4 | −147.74417 |  | 0.0846 |
| VASP | r2scan+rvv10 (spin) | 600 | Fe2Cl6 | 22.939 | 19 | −74.01646 | −0.262 | 0.0858 |
| VASP | r2scan+rvv10 (spin) | 600 | Fe4Cl12 | 22.939 | 10 | −148.05863 | −0.059 | 0.0073 |
| VASP | r2scan+rvv10 (spin) | 500 | Fe2Cl6 | 23.639 | 15 | −72.81536 |  | 1.9939 |
| VASP | r2scan+rvv10 (spin) | 500 | Fe2Cl6 | 23.639 | 15 | −72.89613 |  | 1.8177 |
| VASP | r2scan+rvv10 (spin) | 500 | Fe4Cl12 | 23.639 | 9 | −145.63544 |  | 1.9978 |
| VASP | r2scan+rvv10 (spin) | 500 | Fe2Cl6 | 23.639 | 18 | −72.81483 |  | 1.9933 |
| VASP | r2scan+rvv10 (spin) | 600 | Fe4Cl12 | 22.828 | 4 | −148.06061 | 0.024 | 0.0078 |
| VASP | r2scan+rvv10 (spin) | 600 | Fe4Cl12 | 22.706 | 4 | −148.05944 | 0.000 | 0.0036 |
| VASP | r2scan+rvv10 (spin) | 500 | Mn1Cl2 | 24.195 | 10 | −32.47869 |  | 0.0380 |
| VASP | r2scan+rvv10 (spin) | 600 | Mn1Cl2 | 22.569 | 8 | −32.50898 | 0.082 | 0.0157 |
| VASP | r2scan+rvv10 (spin) | 600 | Mn1Cl2 | 22.553 | 8 | −32.50903 | 0.002 | 0.0006 |
| VASP | r2scan+rvv10 (spin) | 500 | Mn2Cl4 | 22.553 | 13 | −64.99451 |  | 0.0136 |
| VASP | r2scan+rvv10 (spin) | 500 | Mn1Cl2 | 22.553 | 10 | −32.49599 |  | 0.0049 |
| VASP | r2scan+rvv10 (spin) | 500 | Mn2Cl4 | 22.553 | 8 | −64.99296 |  | 0.0046 |
| VASP | r2scan+rvv10 (spin) | 500 | Mn1Cl2 | 22.553 | 16 | −32.49585 |  | 0.0043 |
| VASP | r2scan+rvv10 (spin) | 500 | Mn2Cl4 | 22.553 | 21 | −64.99562 |  | 0.0139 |
| VASP | r2scan+rvv10 (spin) | 500 | Mn1Cl2 | 22.553 | 20 | −32.49615 |  | 0.0044 |
| VASP | r2scan+rvv10 (spin) | 500 | Mn4Cl8 | 22.553 | 13 | −129.99299 |  | 0.0293 |
| VASP | r2scan+rvv10 (spin) | 600 | Mn1Cl2 | 22.553 | 40 | −32.50900 | 0.149 | 0.0008 |
| VASP | r2scan+rvv10 (spin) | 500 | V2Cl6 | 25.586 | 10 | −79.27034 |  | 0.1857 |
| VASP | r2scan+rvv10 (spin) | 600 | V2Cl6 | 22.482 | 10 | −79.49332 | 0.004 | 0.0061 |
| VASP | r2scan+rvv10 (spin) | 600 | V2Cl6 | 22.504 | 10 | −79.49309 | −0.001 | 0.0041 |
| VASP | r2scan+rvv10 (spin) | 600 | V2Cl6 | 22.504 | 64 | −79.49449 | 0.080 | 0.0032 |
| VASP | r2scan+rvv10 | 500 | V2Cl6 | 22.504 | 22 | −76.93563 |  | 0.1501 |
| VASP | r2scan+rvv10 (spin) | 500 | V2Cl6 | 22.504 | 22 | −79.44857 |  | 0.0051 |
| VASP | r2scan+rvv10 (spin) | 500 | V2Cl6 | 22.504 | 22 | −79.39976 |  | 0.1959 |
| VASP | r2scan+rvv10 (spin) | 500 | V4Cl12 | 22.504 | 14 | −158.87704 |  | 0.0313 |
| VASP | r2scan+rvv10 (spin) | 500 | V2Cl6 | 22.504 | 24 | −79.44858 |  | 0.0041 |
| VASP | r2scan+rvv10 (spin) | 500 | V4Cl12 | 22.504 | 14 | −158.84172 |  | 0.0554 |
| VASP | r2scan+rvv10 (spin) | 500 | V4Cl12 | 22.504 | 12 | −158.89643 |  | 0.0048 |
| VASP | r2scan+rvv10 (spin) | 500 | V4Cl12 | 22.504 | 16 | −158.87524 |  | 0.0350 |
| VASP | r2scan+rvv10 (spin) | 600 | V2Cl6 | 22.504 | 39 | −79.49437 | 0.079 | 0.0037 |
| VASP | r2scan+rvv10 (spin) | 500 | Fe6Cl18 | 25.217 | 3 | −221.18071 |  | 0.1863 |
| VASP | r2scan+rvv10 (spin) | 600 | Fe6Cl18 | 23.077 | 3 | −222.03299 | −0.077 | 0.0079 |
| VASP | r2scan+rvv10 (spin) | 600 | Fe6Cl18 | 22.957 | 3 | −222.03415 | −0.021 | 0.0095 |
| VASP | r2scan+rvv10 | 500 | Fe6Cl18 | 22.957 | 3 | −210.38600 |  | 1.3853 |
| VASP | r2scan+rvv10 (spin) | 500 | Fe6Cl18 | 22.957 | 3 | −221.60553 |  | 0.0132 |
| VASP | r2scan+rvv10 (spin) | 500 | Fe6Cl18 | 22.957 | 3 | −221.59610 |  | 0.0898 |
| VASP | r2scan+rvv10 (spin) | 500 | Fe6Cl18 | 22.957 | 4 | −221.62916 |  | 0.0142 |
| VASP | r2scan+rvv10 (spin) | 600 | Fe6Cl18 | 22.957 | 17 | −222.06373 | 0.003 | 0.0123 |
| VASP | r2scan+rvv10 (spin) | 500 | Fe6Cl18 | 25.217 | 9 | −221.18269 |  | 0.1881 |
| VASP | r2scan+rvv10 (spin) | 500 | Fe6Cl18 | 25.217 | 9 | −221.09900 |  | 0.2598 |
| VASP | r2scan+rvv10 (spin) | 500 | Fe6Cl18 | 25.217 | 17 | −221.18735 |  | 0.1936 |
| VASP | r2scan+rvv10 (spin) | 500 | Mn3V1Cl8 | 25.228 | 7 | −129.81503 |  | 0.0451 |
| VASP | r2scan+rvv10 (spin) | 600 | Mn3V1Cl8 | 22.423 | 7 | −130.03988 | −0.002 | 0.0121 |
| VASP | r2scan+rvv10 (spin) | 600 | Mn3V1Cl8 | 22.337 | 7 | −130.04489 | 0.006 | 0.0041 |
| VASP | r2scan+rvv10 (spin) | 500 | Mn3V1Cl8 | 22.337 | 7 | −130.05174 |  | 0.0410 |
| VASP | r2scan+rvv10 (spin) | 500 | Mn3V1Cl8 | 22.337 | 7 | −129.98259 |  | 0.0047 |
| VASP | r2scan+rvv10 (spin) | 500 | Mn3V1Cl8 | 22.337 | 10 | −130.01030 |  | 0.0221 |
| VASP | r2scan+rvv10 (spin) | 500 | Mn6V2Cl16 | 22.337 | 6 | −259.98140 |  | 0.0106 |
| VASP | r2scan+rvv10 (spin) | 500 | Mn3V1Cl8 | 22.337 | 12 | −129.98291 |  | 0.0053 |
| VASP | r2scan+rvv10 (spin) | 500 | Mn6V2Cl16 | 22.337 | 6 | −260.11676 |  | 0.0396 |
| VASP | r2scan+rvv10 (spin) | 600 | Mn3V1Cl8 | 22.115 | 7 | −130.12163 | 0.035 | 0.0145 |
| VASP | r2scan+rvv10 (spin) | 600 | Mn6V2Cl16 | 22.119 | 4 | −260.24784 | 0.023 | 0.0126 |
| VASP | r2scan+rvv10 (spin) | 500 | Mn3V1Cl8 | 25.228 | 17 | −129.81549 |  | 0.0464 |
| VASP | r2scan+rvv10 (spin) | 500 | Mn3V1Cl8 | 25.228 | 17 | −129.85047 |  | 0.0459 |
| VASP | r2scan+rvv10 (spin) | 500 | Mn3V1Cl8 | 25.228 | 17 | −129.86613 |  | 0.0595 |
| VASP | r2scan+rvv10 (spin) | 500 | Mn3V1Cl8 | 25.228 | 17 | −129.83308 |  | 0.0435 |
| VASP | r2scan+rvv10 (spin) | 500 | V1Cl6Mn1 | 27.952 | 14 | −78.43890 |  | 0.1915 |
| VASP | r2scan+rvv10 (spin) | 600 | V1Cl6Mn1 | 22.985 | 14 | −78.69381 | 0.025 | 0.0109 |
| VASP | r2scan+rvv10 (spin) | 600 | V1Cl6Mn1 | 22.985 | 14 | −78.69352 | 0.002 | 0.0043 |
| VASP | r2scan+rvv10 (spin) | 600 | V1Cl6Mn1 | 22.985 | 100 | −78.69376 | 0.107 | 0.0047 |
| VASP | r2scan+rvv10 (spin) | 500 | V1Cl6Mn1 | 22.985 | 31 | −78.55842 |  | 0.3965 |
| VASP | r2scan+rvv10 (spin) | 500 | V1Cl6Mn1 | 22.985 | 31 | −78.65576 |  | 0.0070 |
| VASP | r2scan+rvv10 (spin) | 500 | V2Cl12Mn2 | 22.985 | 16 | −157.30830 |  | 0.0333 |
| VASP | r2scan+rvv10 (spin) | 500 | V1Cl6Mn1 | 22.985 | 31 | −78.65570 |  | 0.0072 |
| VASP | r2scan+rvv10 (spin) | 500 | V2Cl12Mn2 | 22.985 | 16 | −157.23431 |  | 0.2678 |
| VASP | r2scan+rvv10 (spin) | 500 | V1Cl6Mn1 | 22.985 | 31 | −78.65576 |  | 0.0068 |
| VASP | r2scan+rvv10 (spin) | 500 | V2Cl12Mn2 | 22.985 | 20 | −157.30061 |  | 0.0208 |
| VASP | r2scan+rvv10 (spin) | 500 | V1Cl6Mn1 | 22.985 | 36 | −78.65564 |  | 0.0071 |
| VASP | r2scan+rvv10 (spin) | 500 | V2Cl12Mn2 | 22.985 | 20 | −157.30206 |  | 0.0336 |
| VASP | r2scan+rvv10 (spin) | 500 | V2Cl12Mn2 | 22.985 | 20 | −157.21816 |  | 0.2893 |
| VASP | r2scan+rvv10 (spin) | 600 | V1Cl6Mn1 | 22.990 | 14 | −78.62723 | −0.071 | 0.0308 |
| VASP | r2scan+rvv10 (spin) | 600 | V1Cl6Mn1 | 22.985 | 63 | −78.69373 | 0.106 | 0.0047 |
| VASP | r2scan+rvv10 (spin) | 600 | V1Cl6Mn1 | 22.990 | 63 | −78.62768 | 0.034 | 0.0311 |
| VASP | r2scan+rvv10 (spin) | 500 | V1Cl6Mn1 | 27.952 | 38 | −78.43879 |  | 0.1913 |
| VASP | r2scan+rvv10 (spin) | 500 | V1Cl6Mn1 | 27.952 | 38 | −78.34471 |  | 0.3670 |
| VASP | r2scan+rvv10 (spin) | 500 | V2Cl12Mn2 | 27.952 | 22 | −156.87803 |  | 0.1927 |
| VASP | r2scan+rvv10 (spin) | 500 | V1Cl6Mn1 | 27.952 | 42 | −78.43894 |  | 0.1913 |
| VASP | r2scan+rvv10 (spin) | 500 | Mn2Cl6 | 25.170 | 5 | −77.27524 |  | 0.0605 |
| VASP | r2scan+rvv10 (spin) | 600 | Mn2Cl6 | 22.748 | 10 | −77.42331 | 0.033 | 0.0037 |
| VASP | r2scan+rvv10 (spin) | 600 | Mn2Cl6 | 22.687 | 10 | −77.42309 | −0.004 | 0.0010 |
| VASP | r2scan+rvv10 (spin) | 500 | Mn2Cl6 | 22.687 | 18 | −77.23897 |  | 0.0415 |
| VASP | r2scan+rvv10 (spin) | 500 | Mn2Cl6 | 22.687 | 18 | −77.38580 |  | 0.0040 |
| VASP | r2scan+rvv10 (spin) | 500 | Mn4Cl12 | 22.687 | 9 | −154.68195 |  | 0.0520 |
| VASP | r2scan+rvv10 (spin) | 500 | Mn4Cl12 | 22.687 | 9 | −154.55050 |  | 0.0691 |
| VASP | r2scan+rvv10 (spin) | 500 | Mn4Cl12 | 22.687 | 34 | −154.65778 |  | 0.2711 |
| VASP | r2scan+rvv10 (spin) | 500 | Mn2Cl6 | 22.687 | 24 | −77.38571 |  | 0.0053 |
| VASP | r2scan+rvv10 (spin) | 500 | Mn4Cl12 | 22.687 | 28 | −154.68908 |  | 0.2329 |
| VASP | r2scan+rvv10 (spin) | 500 | Mn2Cl6 | 22.687 | 20 | −77.38666 |  | 0.0053 |
| VASP | r2scan+rvv10 (spin) | 500 | Mn2Cl6 | 22.683 | 36 | −77.38092 |  | 0.1359 |
| VASP | r2scan+rvv10 (spin) | 500 | Mn2Cl6 | 22.687 | 14 | −77.38573 |  | 0.0087 |
| VASP | r2scan+rvv10 (spin) | 500 | Mn2Cl6 | 22.683 | 36 | −77.38312 |  | 0.1658 |
| VASP | r2scan+rvv10 (spin) | 500 | Mn2Cl6 | 22.683 | 36 | −77.29580 |  | 0.7417 |
| VASP | r2scan+rvv10 (spin) | 500 | Mn2Cl6 | 22.683 | 36 | −77.30451 |  | 0.7702 |
| VASP | r2scan+rvv10 (spin) | 600 | Mn2Cl6 | 22.840 | 26 | −77.76916 | 0.025 | 0.0120 |
| VASP | r2scan+rvv10 (spin) | 500 | Mn2Cl6 | 25.170 | 15 | −77.27675 |  | 0.0590 |
| VASP | r2scan+rvv10 (spin) | 500 | Mn2Cl6 | 25.170 | 15 | −77.14027 |  | 0.0755 |
| VASP | r2scan+rvv10 (spin) | 500 | Mn4Cl12 | 25.170 | 9 | −154.52790 |  | 0.0574 |
| VASP | r2scan+rvv10 (spin) | 500 | Mn2Cl6 | 25.170 | 18 | −77.27559 |  | 0.0595 |
| VASP | r2scan+rvv10 (spin) | 500 | Mn2Cl6 | 22.840 | 26 | −77.67620 |  | 0.0670 |
| VASP | r2scan+rvv10 (spin) | 500 | Mn2Cl6 | 22.840 | 26 | −77.73881 |  | 0.0139 |
| VASP | r2scan+rvv10 (spin) | 500 | Mn4Cl12 | 22.840 | 13 | −155.39897 |  | 0.0690 |
| VASP | r2scan+rvv10 (spin) | 500 | Mn1Fe2Cl8 | 31.571 | 8 | −105.63683 |  | 0.0737 |
| VASP | r2scan+rvv10 (spin) | 600 | Mn1Fe2Cl8 | 25.958 | 5 | −106.05357 | 0.040 | 0.0085 |
| VASP | r2scan+rvv10 (spin) | 600 | Mn1Fe2Cl8 | 25.608 | 8 | −106.06134 | −0.015 | 0.0044 |
| VASP | r2scan+rvv10 (spin) | 500 | Mn1Fe2Cl8 | 25.608 | 8 | −106.12119 |  | 0.2194 |
| VASP | r2scan+rvv10 (spin) | 500 | Mn1Fe2Cl8 | 25.608 | 8 | −105.90133 |  | 0.0160 |
| VASP | r2scan+rvv10 (spin) | 500 | Mn1Fe2Cl8 | 25.608 | 8 | −106.03639 |  | 0.3490 |
| VASP | r2scan+rvv10 (spin) | 500 | Mn2Fe4Cl16 | 25.608 | 4 | −212.05610 |  | 0.1766 |
| VASP | r2scan+rvv10 (spin) | 500 | Mn2Fe4Cl16 | 25.608 | 6 | −212.28363 |  | 0.2206 |
| VASP | r2scan+rvv10 (spin) | 500 | Mn1Fe2Cl8 | 25.608 | 9 | −105.90224 |  | 0.0162 |
| VASP | r2scan+rvv10 (spin) | 500 | Mn2Fe4Cl16 | 25.608 | 10 | −212.26252 |  | 0.2210 |
| VASP | r2scan+rvv10 (spin) | 500 | Mn1Fe2Cl8 | 25.608 | 13 | −105.90204 |  | 0.0162 |
| VASP | r2scan+rvv10 (spin) | 500 | Mn2Fe4Cl16 | 25.608 | 4 | −212.03402 |  | 0.1732 |
| VASP | r2scan+rvv10 (spin) | 600 | Mn2Fe4Cl16 | 25.016 | 5 | −212.67282 | −0.003 | 0.0107 |
| VASP | r2scan+rvv10 (spin) | 500 | Mn1Fe2Cl8 | 31.571 | 17 | −105.63605 |  | 0.0738 |
| VASP | r2scan+rvv10 (spin) | 500 | Mn1Fe2Cl8 | 31.571 | 17 | −105.82440 |  | 0.1913 |
| VASP | r2scan+rvv10 (spin) | 500 | Mn2Fe4Cl16 | 31.571 | 9 | −211.51089 |  | 0.1224 |
| VASP | r2scan+rvv10 (spin) | 500 | Mn1Fe2Cl8 | 31.571 | 18 | −105.63615 |  | 0.0737 |
| VASP | r2scan+rvv10 (spin) | 500 | Mn2V1Cl6 | 25.112 | 9 | −97.36431 |  | 0.0296 |
| VASP | r2scan+rvv10 (spin) | 600 | Mn2V1Cl6 | 22.340 | 6 | −97.53576 | −0.079 | 0.0124 |
| VASP | r2scan+rvv10 (spin) | 600 | Mn2V1Cl6 | 22.258 | 9 | −97.53794 | 0.012 | 0.0024 |
| VASP | r2scan+rvv10 (spin) | 500 | Mn2V1Cl6 | 22.258 | 9 | −97.54053 |  | 0.1163 |
| VASP | r2scan+rvv10 (spin) | 500 | Mn2V1Cl6 | 22.258 | 9 | −97.48996 |  | 0.0065 |
| VASP | r2scan+rvv10 (spin) | 500 | Mn2V1Cl6 | 22.258 | 9 | −97.51937 |  | 0.1428 |
| VASP | r2scan+rvv10 (spin) | 500 | Mn4V2Cl12 | 22.258 | 10 | −195.06799 |  | 0.0753 |
| VASP | r2scan+rvv10 (spin) | 500 | Mn2V1Cl6 | 22.258 | 13 | −97.49003 |  | 0.0065 |
| VASP | r2scan+rvv10 (spin) | 500 | Mn4V2Cl12 | 22.258 | 6 | −195.08547 |  | 0.0729 |
| VASP | r2scan+rvv10 (spin) | 500 | Mn2V1Cl6 | 22.258 | 11 | −97.48994 |  | 0.0063 |
| VASP | r2scan+rvv10 (spin) | 500 | Mn4V2Cl12 | 22.258 | 6 | −195.08341 |  | 0.0708 |
| VASP | r2scan+rvv10 (spin) | 500 | Mn2V1Cl6 | 22.258 | 9 | −97.48975 |  | 0.0062 |
| VASP | r2scan+rvv10 (spin) | 600 | Mn2V1Cl6 | 22.258 | 36 | −97.58912 | −0.144 | 0.1119 |
| VASP | r2scan+rvv10 (spin) | 500 | Mn2V1Cl6 | 25.112 | 28 | −97.36429 |  | 0.0300 |
| VASP | r2scan+rvv10 (spin) | 500 | Mn2V1Cl6 | 25.112 | 28 | −97.40177 |  | 0.1157 |
| VASP | r2scan+rvv10 (spin) | 500 | Mn2V1Cl6 | 25.112 | 28 | −97.38515 |  | 0.1185 |
| VASP | r2scan+rvv10 (spin) | 500 | Li1Cl1 | 16.998 | 10 | −14.03082 |  | 0.0000 |
| VASP | r2scan+rvv10 | 600 | Li1Cl1 | 16.451 | 10 | −14.03993 | −0.006 | 0.0000 |
| VASP | r2scan+rvv10 | 600 | Li1Cl1 | 16.451 | 35 | −14.04104 | 0.012 | 0.0000 |
| VASP | r2scan+rvv10 (spin) | 500 | V1Fe7 | 11.852 | 12 | −122.67750 |  | 0.1095 |
| VASP | r2scan+rvv10 (spin) | 600 | V1Fe7 | 11.576 | 18 | −123.19861 | −0.072 | 0.0192 |
| VASP | r2scan+rvv10 | 500 | V1Fe7 | 11.576 | 30 | −114.81519 |  | 0.5677 |
| VASP | r2scan+rvv10 (spin) | 500 | V1Fe7 | 11.576 | 30 | −122.71357 |  | 0.0301 |
| VASP | r2scan+rvv10 (spin) | 500 | V1Fe7 | 11.576 | 30 | −117.85082 |  | 0.1546 |
| VASP | r2scan+rvv10 (spin) | 500 | V1Fe7 | 11.576 | 30 | −122.71357 |  | 0.0309 |
| VASP | r2scan+rvv10 (spin) | 500 | V1Fe7 | 11.576 | 30 | −120.06135 |  | 0.9698 |
| VASP | r2scan+rvv10 (spin) | 500 | V1Fe7 | 11.576 | 30 | −122.71357 |  | 0.0302 |
| VASP | r2scan+rvv10 (spin) | 500 | V1Fe7 | 11.576 | 30 | −117.76473 |  | 0.2152 |
| VASP | r2scan+rvv10 (spin) | 500 | V1Fe7 | 11.576 | 30 | −122.71357 |  | 0.0313 |
| VASP | r2scan+rvv10 (spin) | 500 | V2Fe14 | 11.576 | 24 | −242.45619 |  | 0.3654 |
| VASP | r2scan+rvv10 (spin) | 500 | V1Fe7 | 11.576 | 34 | −122.70707 |  | 0.0354 |
| VASP | r2scan+rvv10 (spin) | 500 | V2Fe14 | 11.576 | 24 | −242.45619 |  | 0.3659 |
| VASP | r2scan+rvv10 (spin) | 500 | V2Fe14 | 11.576 | 24 | −241.94759 |  | 0.7856 |
| VASP | r2scan+rvv10 (spin) | 600 | V1Fe7 | 11.576 | 60 | −123.18100 | −0.034 | 0.0340 |
| VASP | r2scan+rvv10 (spin) | 500 | V1Mn2 | 14.248 | 18 | −48.08208 |  | 0.6147 |
| VASP | r2scan+rvv10 (spin) | 600 | V1Mn2 | 14.689 | 27 | −48.14998 | 0.007 | 0.0169 |
| VASP | r2scan+rvv10 (spin) | 500 | V1Mn2 | 14.689 | 60 | −48.12831 |  | 0.0351 |
| VASP | r2scan+rvv10 (spin) | 500 | V1Mn2 | 14.689 | 60 | −48.12830 |  | 0.0373 |
| VASP | r2scan+rvv10 (spin) | 500 | V1Mn2 | 14.689 | 60 | −47.23452 |  | 0.8792 |
| VASP | r2scan+rvv10 (spin) | 500 | V2Mn4 | 14.689 | 62 | −94.72536 |  | 0.5068 |
| VASP | r2scan+rvv10 (spin) | 500 | V1Mn2 | 14.689 | 65 | −48.11938 |  | 0.0326 |
| VASP | r2scan+rvv10 (spin) | 500 | V2Mn4 | 14.689 | 40 | −96.54922 |  | 0.7780 |
| VASP | r2scan+rvv10 (spin) | 600 | V2Mn4 | 13.867 | 18 | −96.81528 | −0.041 | 0.0060 |
| VASP | r2scan+rvv10 (spin) | 600 | V2Mn4 | 13.867 | 72 | −96.82332 | −0.447 | 0.0193 |
| VASP | r2scan+rvv10 (spin) | 500 | Mn1V1 | 11.667 | 19 | −32.22662 |  | 0.0000 |
| VASP | r2scan+rvv10 (spin) | 600 | Mn1V1 | 12.983 | 40 | −32.31839 | −0.099 | 0.0000 |
| VASP | r2scan+rvv10 | 500 | Mn1V1 | 12.983 | 70 | −31.94039 |  | 0.0000 |
| VASP | r2scan+rvv10 (spin) | 500 | Mn1V1 | 12.983 | 70 | −32.30030 |  | 0.0000 |
| VASP | r2scan+rvv10 (spin) | 500 | Mn2V2 | 12.983 | 35 | −63.88458 |  | 0.0000 |
| VASP | r2scan+rvv10 (spin) | 500 | Mn2V2 | 12.983 | 115 | −63.88526 |  | 0.0002 |
| VASP | r2scan+rvv10 (spin) | 500 | Mn1V1 | 12.983 | 85 | −32.29976 |  | 0.0000 |
| VASP | r2scan+rvv10 (spin) | 500 | Mn2V2 | 12.983 | 189 | −63.88828 |  | 0.0000 |
| VASP | r2scan+rvv10 (spin) | 500 | Mn4V4 | 12.983 | 65 | −129.20111 |  | 0.0000 |
| VASP | r2scan+rvv10 (spin) | 500 | Mn1V1 | 14.815 | 60 | −32.17642 |  | 0.0000 |
| VASP | r2scan+rvv10 (spin) | 500 | Mn2V2 | 14.815 | 35 | −62.55602 |  | 0.0000 |
| VASP | r2scan+rvv10 (spin) | 500 | Mn1V1 | 14.815 | 70 | −32.17402 |  | 0.0000 |
| VASP | r2scan+rvv10 | 600 | Mn1V1 | 11.565 | 40 | −32.20562 | −0.170 | 0.0000 |
| VASP | r2scan+rvv10 (spin) | 600 | Mn1V1 | 12.983 | 168 | −32.32159 | −0.199 | 0.0000 |
| VASP | r2scan+rvv10 | 600 | Mn1V1 | 11.565 | 168 | −32.20685 | −0.450 | 0.0000 |
